# Searches of neighbouring compositions: Na3Li3In3Ga3Cu4C4

DFT here is VASP in r²SCAN+rVV10. “The potential” is a learned interatomic potential.

Li2InGa, as DFT relaxed it:
P1; a 6.535, b 7.878, c 7.965, α 79.7, β 66.6, γ 66.1
Li 0.303 0.823 0.578
Li 0.466 0.688 0.871
Li 0.937 0.378 0.798
Li 0.036 0.300 0.111
Li 0.463 0.990 0.018
Li 0.695 0.901 0.277
Li 0.123 0.597 0.192
Li 0.228 0.521 0.513
Li 0.676 0.203 0.423
Li 0.826 0.098 0.723
In 0.578 0.615 0.200
In 0.742 0.507 0.511
In 0.203 0.189 0.410
In 0.961 0.707 0.889
In 0.567 0.284 0.087
Ga 0.034 0.998 0.991
Ga 0.117 0.906 0.305
Ga 0.363 0.090 0.710
Ga 0.791 0.819 0.594
Ga 0.391 0.388 0.799
Li has 10 to 13 neighbours at 2.68–3.36 Å (uncounted ones from 3.21); In has 11 to 14 neighbours at 2.81–3.35 Å (uncounted ones from 3.36); Ga has 9 to 11 neighbours at 2.65–3.21 Å (uncounted ones from 3.23).

The relaxation of Li2InGa on the coarser k-mesh, printed by the script:
step   energy/eV  volume/Å³  force/(eV/Å)  pressure/GPa  cycles
   1  -213.62569    342.077        0.0636        -0.067      57
   2   -213.6052    335.281        0.0637         0.455      20
   3  -213.62558    345.865        0.0264        -0.631      20
   4  -213.63193    343.071        0.0296        -0.292      18
   5  -213.63207    341.929        0.0354          0.07      18
   6  -213.63286    343.464        0.0201        -0.586      16
   7  -213.63309    342.197        0.0296         -0.09      14
   8  -213.63323    342.416        0.0209        -0.125      16
   9  -213.63345    342.898        0.0132        -0.146      22
  10  -213.62707    342.898        0.0675         -0.27      47
  11   -213.6121    336.085        0.0608         0.141      12
  12  -213.62439    346.734        0.0397        -0.654      15
  13  -213.63765    344.082        0.0304        -0.349      30
  14   -213.6378    344.485        0.0217        -0.556      14
  15  -213.63903    343.683        0.0283         -0.97      18
  16  -213.61215    338.783        0.0935         0.846      23
  17  -213.63856    343.013        0.0298        -0.211      21
  18  -213.64005     343.24        0.0148        -0.248      16
  19  -213.63807    344.101        0.0288        -0.375      16
  20  -213.63902    344.223        0.0151        -0.364      15
  21  -213.63926    344.084        0.0193        -0.436      19

VASP's OSZICAR for Li2InGa, on the final 6×5×5 k-mesh:
       N       E                     dE             d eps       ncg     rms          rms(c)
DAV:   1    -0.213579880272E+03   -0.21358E+03   -0.58222E+00 28500   0.187E+01    0.532E+00
DAV:   2    -0.213569797178E+03    0.10083E-01   -0.88014E-01 27405   0.159E+01    0.343E+00
DAV:   3    -0.213607601433E+03   -0.37804E-01   -0.29804E-01 31905   0.637E+00    0.312E+00
DAV:   4    -0.213634292941E+03   -0.26692E-01   -0.19272E-01 27405   0.562E+00    0.131E+00
DAV:   5    -0.213637119090E+03   -0.28261E-02   -0.89409E-02 27720   0.471E+00    0.164E+00
DAV:   6    -0.213640545086E+03   -0.34260E-02   -0.32421E-02 31920   0.186E+00    0.415E+00
DAV:   7    -0.213643269218E+03   -0.27241E-02   -0.28626E-02 30975   0.168E+00    0.375E+00
DAV:   8    -0.213645149054E+03   -0.18798E-02   -0.15422E-02 31920   0.786E-01    0.378E+00
DAV:   9    -0.213646854664E+03   -0.17056E-02   -0.13449E-02 31920   0.597E-01    0.393E+00
DAV:  10    -0.213647339107E+03   -0.48444E-03   -0.61238E-03 31920   0.445E-01    0.432E+00
DAV:  11    -0.213648178642E+03   -0.83954E-03   -0.43624E-03 28410   0.268E-01    0.461E+00
DAV:  12    -0.213648429819E+03   -0.25118E-03   -0.20586E-03 22440   0.236E-01    0.472E+00
DAV:  13    -0.213649052310E+03   -0.62249E-03   -0.22785E-03 18240   0.251E-01    0.466E+00
DAV:  14    -0.213649194661E+03   -0.14235E-03   -0.94208E-04 18240   0.161E-01    0.462E+00
DAV:  15    -0.213649417407E+03   -0.22275E-03   -0.10599E-03 18240   0.295E-01    0.422E+00
DAV:  16    -0.213647888000E+03    0.15294E-02   -0.74134E-04 19650   0.706E-01    0.179E+00
DAV:  17    -0.213646898877E+03    0.98912E-03   -0.39960E-04 29370   0.309E-01    0.753E-01
DAV:  18    -0.213647459486E+03   -0.56061E-03   -0.14988E-04 18375   0.419E-01    0.143E+00
DAV:  19    -0.213647455589E+03    0.38971E-05   -0.15849E-04 28545   0.169E-01    0.151E+00
DAV:  20    -0.213647255780E+03    0.19981E-03   -0.37238E-05 16890   0.197E-01    0.142E+00
DAV:  21    -0.213646486783E+03    0.76900E-03   -0.20851E-04 23820   0.333E-01    0.473E-01
DAV:  22    -0.213645982066E+03    0.50472E-03   -0.82411E-04 21720   0.254E-01    0.914E-01
DAV:  23    -0.213646041786E+03   -0.59721E-04   -0.18042E-04 18300   0.193E-01    0.762E-01
DAV:  24    -0.213646268454E+03   -0.22667E-03   -0.81444E-05 18240   0.184E-01    0.150E-01
DAV:  25    -0.213646350215E+03   -0.81761E-04   -0.61446E-05 20895   0.100E-01    0.271E-02
DAV:  26    -0.213646254604E+03    0.95611E-04   -0.13274E-05 17715   0.978E-02    0.176E-01
DAV:  27    -0.213646311112E+03   -0.56508E-04   -0.36999E-06 14370   0.570E-02    0.913E-02
DAV:  28    -0.213646328295E+03   -0.17184E-04   -0.27850E-06 14370   0.452E-02    0.649E-02
DAV:  29    -0.213646316355E+03    0.11940E-04   -0.32926E-06 13920   0.306E-02    0.945E-02
DAV:  30    -0.213646312939E+03    0.34156E-05   -0.18463E-06 13425   0.460E-02
   1 F= -.21364631E+03 E0= -.21364194E+03  d E =-.873986E-02

NaLiIn2, as DFT relaxed it:
Cm; a 16.528, b 5.032, c 12.165, α 90.0, β 120.4, γ 90.0
Na 2a 0.902 0.500 0.101
Na 2a 0.003 0.000 0.502
Na 2a 0.695 0.500 0.047
Na 2a 0.797 0.000 0.446
Na 2a 0.300 0.500 0.702
Li 2a 0.405 0.000 0.856
Li 2a 0.005 0.000 0.252
Li 2a 0.101 0.500 0.657
Li 2a 0.094 0.500 0.895
Li 2a 0.691 0.500 0.293
In 2a 0.602 0.000 0.150
In 2a 0.995 0.000 0.001
In 2a 0.200 0.000 0.542
In 2a 0.094 0.500 0.397
In 2a 0.293 0.500 0.946
In 2a 0.201 0.000 0.793
In 2a 0.894 0.500 0.352
In 2a 0.803 0.000 0.200
In 2a 0.005 0.000 0.758
In 2a 0.905 0.500 0.610
Na has 9 or 11 neighbours at 3.02–3.48 Å (uncounted ones from 3.48); Li has 8 or 9 neighbours at 2.85–3.38 Å (uncounted ones from 3.38); In has 10 to 13 neighbours at 2.96–3.61 Å (uncounted ones from 3.34).

The relaxation of NaLiIn2 on the coarser k-mesh, printed by the script:
step   energy/eV  volume/Å³  force/(eV/Å)  pressure/GPa  cycles
   1  -264.75926     433.65        0.0453         0.237      13
   2  -264.75279    442.381        0.0442        -0.433      26
   3  -264.77123    436.358        0.0288         0.023      13
   4  -264.77516    437.636        0.0131         0.146      12
   5  -264.77373    438.948        0.0181         -0.19      15
   6  -264.77231    437.185        0.0141        -0.081      12
   7  -264.77516      436.8        0.0119        -0.047      13
   8  -264.77589    436.463        0.0202         0.016      14

VASP's OSZICAR for NaLiIn2, on the final 7×4×3 k-mesh:
       N       E                     dE             d eps       ncg     rms          rms(c)
DAV:   1    -0.264802787952E+03   -0.26480E+03   -0.53193E+00 17416   0.153E+01    0.476E+00
DAV:   2    -0.264801941996E+03    0.84596E-03   -0.38465E-01 19784   0.119E+01    0.292E+00
DAV:   3    -0.264806115985E+03   -0.41740E-02   -0.10547E-01 19072   0.563E+00    0.884E-01
DAV:   4    -0.264809981953E+03   -0.38660E-02   -0.21117E-02 19056   0.318E+00    0.253E-01
DAV:   5    -0.264810186052E+03   -0.20410E-03   -0.26061E-03 18576   0.843E-01    0.170E-01
DAV:   6    -0.264810592897E+03   -0.40684E-03   -0.71331E-04 18192   0.447E-01    0.438E-02
DAV:   7    -0.264810704813E+03   -0.11192E-03   -0.19814E-04 18416   0.279E-01    0.181E-02
DAV:   8    -0.264810740932E+03   -0.36118E-04   -0.17450E-05  9736   0.126E-01    0.734E-03
DAV:   9    -0.264810760489E+03   -0.19557E-04   -0.90940E-06  7760   0.882E-02    0.286E-03
DAV:  10    -0.264810758189E+03    0.23004E-05   -0.45021E-06  7568   0.680E-02
   1 F= -.26481076E+03 E0= -.26480389E+03  d E =-.137282E-01

LiInCu2, as DFT relaxed it:
Fm-3m; a 6.115, b 6.115, c 6.115, α 90.0, β 90.0, γ 90.0
Li 4a 0.000 0.000 0.000
In 4b 0.500 0.000 0.000
Cu 8c 0.250 0.250 0.750
Li has 14 neighbours at 2.65–3.06 Å; In has 14 neighbours at 2.65–3.06 Å; Cu has 14 neighbours at 2.65–3.06 Å.

The relaxation of LiInCu2 on the coarser k-mesh, printed by the script:
step  energy/eV  volume/Å³  force/(eV/Å)  pressure/GPa  cycles
   1  -47.75323     57.925             0        -1.088       8
   2  -47.75557     57.167             0         0.022      12

VASP's OSZICAR for LiInCu2, on the final 9×9×9 k-mesh:
       N       E                     dE             d eps       ncg     rms          rms(c)
DAV:   1    -0.478995314739E+02   -0.47900E+02   -0.12791E+00  3416   0.165E+01    0.416E+00
DAV:   2    -0.478751934027E+02    0.24338E-01   -0.10888E+00  3312   0.202E+01    0.308E+00
DAV:   3    -0.478008485586E+02    0.74345E-01   -0.23541E-01  3408   0.113E+01    0.966E-01
DAV:   4    -0.478032404736E+02   -0.23919E-02   -0.12792E-02  3840   0.187E+00    0.425E-01
DAV:   5    -0.478035962915E+02   -0.35582E-03   -0.16643E-03  3552   0.710E-01    0.890E-02
DAV:   6    -0.478036257896E+02   -0.29498E-04   -0.13307E-04  3952   0.165E-01    0.309E-02
DAV:   7    -0.478036082233E+02    0.17566E-04   -0.17601E-05  3632   0.552E-02    0.398E-03
DAV:   8    -0.478036071777E+02    0.10457E-05   -0.17234E-06  2264   0.230E-02
   1 F= -.47803607E+02 E0= -.47801407E+02  d E =-.440115E-02

Li2InCu, as DFT relaxed it:
F-43m; a 6.264, b 6.264, c 6.264, α 90.0, β 90.0, γ 90.0
Li 4d 0.250 0.250 0.750
Li 4b 0.500 0.000 0.000
In 4a 0.000 0.000 0.000
Cu 4c 0.250 0.250 0.250
Li has 14 neighbours at 2.71–3.13 Å; In has 14 neighbours at 2.71–3.13 Å; Cu has 8 neighbours at 2.71 Å.

The relaxation of Li2InCu on the coarser k-mesh, printed by the script:
step  energy/eV  volume/Å³  force/(eV/Å)  pressure/GPa  cycles
   1   -41.7659     62.066             0        -0.629      13
   2  -41.76608     60.833             0          0.47      13
   3  -41.76696      61.44             0        -0.107      20

VASP's OSZICAR for Li2InCu, on the final 9×9×9 k-mesh:
       N       E                     dE             d eps       ncg     rms          rms(c)
DAV:   1    -0.423980373621E+02   -0.42398E+02   -0.41211E+00  3052   0.277E+01    0.910E+00
DAV:   2    -0.422767104803E+02    0.12133E+00   -0.80816E+00  3040   0.401E+01    0.761E+00
DAV:   3    -0.418263778584E+02    0.45033E+00   -0.35193E+00  3000   0.245E+01    0.147E+00
DAV:   4    -0.418186656237E+02    0.77122E-02   -0.96430E-02  3036   0.348E+00    0.104E+00
DAV:   5    -0.418144691879E+02    0.41964E-02   -0.27335E-02  3784   0.209E+00    0.493E-01
DAV:   6    -0.418158474375E+02   -0.13782E-02   -0.34909E-03  3260   0.547E-01    0.213E-01
DAV:   7    -0.418151689555E+02    0.67848E-03   -0.27169E-03  3180   0.760E-01    0.102E-01
DAV:   8    -0.418152390663E+02   -0.70111E-04   -0.26248E-04  3172   0.156E-01    0.443E-02
DAV:   9    -0.418152387718E+02    0.29447E-06   -0.81508E-05  2956   0.135E-01    0.142E-02
DAV:  10    -0.418152406582E+02   -0.18864E-05   -0.14650E-05  3120   0.493E-02    0.272E-03
DAV:  11    -0.418152401921E+02    0.46610E-06   -0.82193E-07  1492   0.145E-02
   1 F= -.41815240E+02 E0= -.41812482E+02  d E =-.551713E-02

LiIn, as DFT relaxed it:
Pnma; a 5.161, b 4.859, c 6.238, α 90.0, β 90.0, γ 90.0
Li 4c 0.909 0.250 0.373
In 4c 0.937 0.250 0.873
Li has 12 neighbours at 2.90–3.15 Å; In has 12 neighbours at 2.90–3.15 Å.

The relaxation of LiIn on the coarser k-mesh, printed by the script:
step   energy/eV  volume/Å³  force/(eV/Å)  pressure/GPa  cycles
   1  -108.06405    158.529        0.0258        -0.395       8
   2  -108.06606    155.378        0.0262         0.319      12
   3  -108.07031    155.836        0.0396         0.018      14
   4  -108.07239     157.24        0.0151        -0.246      17
   5  -108.07467    156.562        0.0139        -0.123      14
   6  -108.07446     156.41        0.0188        -0.114      12

VASP's OSZICAR for LiIn, on the final 7×7×6 k-mesh:
       N       E                     dE             d eps       ncg     rms          rms(c)
DAV:   1    -0.108042076280E+03   -0.10804E+03   -0.23005E+00 11168   0.259E+01    0.318E+00
DAV:   2    -0.108060177343E+03   -0.18101E-01   -0.22829E-01 12288   0.119E+01    0.220E+00
DAV:   3    -0.108071815646E+03   -0.11638E-01   -0.31223E-02 12224   0.431E+00    0.918E-01
DAV:   4    -0.108076024226E+03   -0.42086E-02   -0.59929E-03 12288   0.114E+00    0.772E-02
DAV:   5    -0.108076062092E+03   -0.37866E-04   -0.73677E-04 12232   0.579E-01    0.483E-02
DAV:   6    -0.108076131970E+03   -0.69877E-04   -0.21876E-04 12280   0.204E-01    0.302E-02
DAV:   7    -0.108076054605E+03    0.77365E-04   -0.15145E-05  8096   0.827E-02    0.527E-03
DAV:   8    -0.108076060424E+03   -0.58198E-05   -0.29647E-06  6072   0.768E-02    0.207E-03
DAV:   9    -0.108076061675E+03   -0.12506E-05   -0.18966E-06  5304   0.514E-02
   1 F= -.10807606E+03 E0= -.10807280E+03  d E =-.651692E-02

LiGa, as DFT relaxed it:
Fd-3m (origin choice 1); a 6.138, b 6.138, c 6.138, α 90.0, β 90.0, γ 90.0
Li 8a 0.500 0.000 0.500
Ga 8b 0.000 0.000 0.500
Li has 14 neighbours at 2.66–3.07 Å; Ga has 14 neighbours at 2.66–3.07 Å.

The relaxation of LiGa on the coarser k-mesh, printed by the script:
step  energy/eV  volume/Å³  force/(eV/Å)  pressure/GPa  cycles
   1  -31.49376     58.972             0        -1.124      11
   2  -31.49722       57.8             0        -0.055      13

VASP's OSZICAR for LiGa, on the final 9×9×9 k-mesh:
       N       E                     dE             d eps       ncg     rms          rms(c)
DAV:   1    -0.315429200132E+02   -0.31543E+02   -0.88752E-01  3336   0.696E+00    0.539E+00
DAV:   2    -0.315349302036E+02    0.79898E-02   -0.66491E-02  3368   0.315E+00    0.390E+00
DAV:   3    -0.315416625788E+02   -0.67324E-02   -0.14376E-02  2696   0.981E-01    0.247E+00
DAV:   4    -0.315445198273E+02   -0.28572E-02   -0.47314E-03  2520   0.922E-01    0.388E+00
DAV:   5    -0.315406347894E+02    0.38850E-02   -0.13559E-03  2640   0.365E-01    0.182E+00
DAV:   6    -0.315402725603E+02    0.36223E-03   -0.89778E-05  2792   0.495E-02    0.923E-01
DAV:   7    -0.315400617349E+02    0.21083E-03   -0.61432E-06  2720   0.197E-02    0.358E-01
DAV:   8    -0.315400242573E+02    0.37478E-04   -0.13212E-06  2584   0.123E-02    0.189E-01
DAV:   9    -0.315400004636E+02    0.23794E-04   -0.23685E-07  2088   0.549E-03    0.692E-02
DAV:  10    -0.315399908562E+02    0.96074E-05   -0.13130E-07  1952   0.283E-03    0.117E-02
DAV:  11    -0.315399882949E+02    0.25613E-05   -0.29903E-08  1176   0.203E-03    0.376E-04
DAV:  12    -0.315399876966E+02    0.59827E-06   -0.10854E-08  1144   0.112E-03
   1 F= -.31539988E+02 E0= -.31538337E+02  d E =-.330146E-02

LiGaCu2, as DFT relaxed it:
Fm-3m; a 5.789, b 5.789, c 5.789, α 90.0, β 90.0, γ 90.0
Li 4b 0.500 0.000 0.000
Ga 4a 0.000 0.000 0.000
Cu 8c 0.250 0.750 0.750
Li has 8 neighbours at 2.51 Å; Ga has 14 neighbours at 2.51–2.89 Å; Cu has 14 neighbours at 2.51–2.89 Å.

The relaxation of LiGaCu2 on the coarser k-mesh, printed by the script:
step  energy/eV  volume/Å³  force/(eV/Å)  pressure/GPa  cycles
   1  -36.86946     49.602             0        -2.135      13
   2  -36.87699     48.513             0           0.1      11

VASP's OSZICAR for LiGaCu2, on the final 10×10×10 k-mesh:
       N       E                     dE             d eps       ncg     rms          rms(c)
DAV:   1    -0.368994006307E+02   -0.36899E+02   -0.83162E-01  4536   0.822E+00    0.367E+00
DAV:   2    -0.368877146573E+02    0.11686E-01   -0.18345E-01  4648   0.710E+00    0.287E+00
DAV:   3    -0.368817262485E+02    0.59884E-02   -0.42911E-02  3424   0.358E+00    0.244E+00
DAV:   4    -0.368824052009E+02   -0.67895E-03   -0.75991E-03  3944   0.121E+00    0.133E+00
DAV:   5    -0.368831011680E+02   -0.69597E-03   -0.28120E-03  3640   0.512E-01    0.265E+00
DAV:   6    -0.368821220323E+02    0.97914E-03   -0.14788E-03  3808   0.177E-01    0.694E-01
DAV:   7    -0.368820376344E+02    0.84398E-04   -0.32084E-05  3648   0.344E-02    0.365E-01
DAV:   8    -0.368819915135E+02    0.46121E-04   -0.53716E-06  3976   0.164E-02    0.139E-01
DAV:   9    -0.368819766176E+02    0.14896E-04   -0.91297E-07  2952   0.709E-03    0.509E-02
DAV:  10    -0.368819719180E+02    0.46996E-05   -0.16531E-07  2624   0.330E-03    0.212E-02
DAV:  11    -0.368819692384E+02    0.26796E-05   -0.66481E-08  1888   0.216E-03    0.457E-03
DAV:  12    -0.368819686474E+02    0.59098E-06   -0.21582E-08  1608   0.151E-03
   1 F= -.36881969E+02 E0= -.36878194E+02  d E =-.755011E-02

In3Cu7, as DFT relaxed it:
P-1; a 6.669, b 9.045, c 9.906, α 106.3, β 96.8, γ 90.3
In 2i 0.208 0.469 0.943
In 2i 0.381 0.007 0.636
In 2i 0.078 0.719 0.519
In 2i 0.858 0.734 0.817
In 2i 0.676 0.164 0.105
In 2i 0.479 0.363 0.623
Cu 1a 0.000 0.000 0.000
Cu 1b 0.000 0.000 0.500
Cu 2i 0.698 0.856 0.063
Cu 2i 0.154 0.540 0.696
Cu 2i 0.846 0.426 0.773
Cu 2i 0.561 0.292 0.868
Cu 2i 0.727 0.850 0.584
Cu 2i 0.665 0.999 0.840
Cu 2i 0.756 0.142 0.664
Cu 2i 0.459 0.690 0.651
Cu 2i 0.140 0.239 0.712
Cu 2i 0.970 0.017 0.250
Cu 2i 0.229 0.451 0.436
Cu 2i 0.528 0.587 0.866
Cu 2i 0.931 0.233 0.914
In has 11 or 12 neighbours at 2.58–3.18 Å (uncounted ones from 3.26); Cu has 11 to 13 neighbours at 2.46–3.06 Å (uncounted ones from 3.01).

The relaxation of In3Cu7 on the coarser k-mesh, printed by the script:
step   energy/eV  volume/Å³  force/(eV/Å)  pressure/GPa  cycles
   1   -563.8051    576.817        0.0845        -1.727      14
   2  -563.89123    568.131        0.0225        -0.195      15
   3  -563.89266    566.999        0.0046         0.298      15
   4  -563.89287    567.776        0.0083         1.281      19
   5  -563.65502    586.613        0.0697         -3.43      15
   6  -563.87423    572.777        0.0126        -1.149      15
   7  -563.88684    570.403        0.0064        -0.433      16
   8  -563.89085    568.959        0.0067        -0.003      15

VASP's OSZICAR for In3Cu7, on the final 5×4×4 k-mesh:
       N       E                     dE             d eps       ncg     rms          rms(c)
DAV:   1    -0.565776572297E+03   -0.56578E+03   -0.13687E+01 44616   0.353E+01    0.155E+01
DAV:   2    -0.564549462832E+03    0.12271E+01   -0.15151E+01 38800   0.578E+01    0.115E+01
DAV:   3    -0.563909063651E+03    0.64040E+00   -0.37329E+00 39120   0.298E+01    0.414E+00
DAV:   4    -0.563885811755E+03    0.23252E-01   -0.77631E-01 41840   0.101E+01    0.326E+00
DAV:   5    -0.563913781551E+03   -0.27970E-01   -0.32365E-01 46040   0.342E+00    0.257E+00
DAV:   6    -0.563915856768E+03   -0.20752E-02   -0.42774E-02 38976   0.225E+00    0.186E+00
DAV:   7    -0.563918627408E+03   -0.27706E-02   -0.37620E-02 37200   0.313E+00    0.646E-01
DAV:   8    -0.563915703015E+03    0.29244E-02   -0.11168E-02 38448   0.201E+00    0.247E-01
DAV:   9    -0.563915991447E+03   -0.28843E-03   -0.41799E-03 46600   0.660E-01    0.167E-01
DAV:  10    -0.563916106374E+03   -0.11493E-03   -0.15218E-03 45224   0.257E-01    0.111E-01
DAV:  11    -0.563916139036E+03   -0.32662E-04   -0.31999E-04 36760   0.106E-01    0.132E-01
DAV:  12    -0.563916134521E+03    0.45142E-05   -0.50735E-05 22408   0.707E-02
   1 F= -.56391613E+03 E0= -.56389487E+03  d E =-.425386E-01

Cu, as DFT relaxed it:
Fm-3m; a 3.561, b 3.561, c 3.561, α 90.0, β 90.0, γ 90.0
Cu 4a 0.000 0.000 0.000
Cu has 12 neighbours at 2.52 Å.

The relaxation of Cu on the coarser k-mesh, printed by the script:
step  energy/eV  volume/Å³  force/(eV/Å)  pressure/GPa  cycles
   1  -10.55191     11.454             0         -2.73       8
   2  -10.55364     11.261             0        -0.175      11
   3  -10.54622     11.261             0         0.394       8
   4  -10.54627     11.286             0        -0.132      12

VASP's OSZICAR for Cu, on the final 16×16×16 k-mesh:
       N       E                     dE             d eps       ncg     rms          rms(c)
DAV:   1    -0.106254197236E+02   -0.10625E+02   -0.66553E-01  6004   0.853E+00    0.321E+00
DAV:   2    -0.105714292750E+02    0.53990E-01   -0.10028E+00  7188   0.109E+01    0.164E+00
DAV:   3    -0.105464855566E+02    0.24944E-01   -0.16833E-01  7212   0.416E+00    0.105E-01
DAV:   4    -0.105470247595E+02   -0.53920E-03   -0.15922E-03  7096   0.243E-01    0.528E-02
DAV:   5    -0.105470384967E+02   -0.13737E-04   -0.20643E-05  6568   0.570E-02    0.272E-02
DAV:   6    -0.105470282633E+02    0.10233E-04   -0.45987E-05  7140   0.574E-02    0.409E-03
DAV:   7    -0.105470285836E+02   -0.32034E-06   -0.86346E-07  6912   0.887E-03    0.235E-03
DAV:   8    -0.105470286422E+02   -0.58547E-07   -0.22245E-08  4144   0.131E-03
   1 F= -.10547029E+02 E0= -.10546275E+02  d E =-.150813E-02

Li2In, as DFT relaxed it:
Cmcm; a 4.623, b 10.242, c 4.649, α 90.0, β 90.0, γ 90.0
Li 4c 0.500 0.757 0.750
Li 4c 0.000 0.911 0.750
In 4c 0.000 0.588 0.750
Li has 8 or 13 neighbours at 2.79–3.30 Å (uncounted ones from 3.28); In has 13 neighbours at 2.81–3.30 Å (uncounted ones from 3.39).

The relaxation of Li2In on the coarser k-mesh, printed by the script:
step  energy/eV  volume/Å³  force/(eV/Å)  pressure/GPa  cycles
   1  -62.75217    112.242         0.086        -0.684      11
   2  -62.75709    110.012        0.0815        -0.092      15
   3  -62.76572    109.838        0.0347        -0.068      12
   4  -62.76663    110.061        0.0147        -0.147      13

VASP's OSZICAR for Li2In, on the final 8×7×7 k-mesh:
       N       E                     dE             d eps       ncg     rms          rms(c)
DAV:   1    -0.627876620418E+02   -0.62788E+02   -0.15322E+00 12744   0.974E+00    0.306E+00
DAV:   2    -0.627952700690E+02   -0.76080E-02   -0.72306E-02 14016   0.495E+00    0.172E+00
DAV:   3    -0.627997621798E+02   -0.44921E-02   -0.65553E-03 14712   0.156E+00    0.491E-01
DAV:   4    -0.628013043372E+02   -0.15422E-02   -0.76924E-04 12600   0.577E-01    0.485E-02
DAV:   5    -0.628012162384E+02    0.88099E-04   -0.13611E-04 14808   0.254E-01    0.290E-02
DAV:   6    -0.628012720811E+02   -0.55843E-04   -0.28488E-05 11936   0.799E-02    0.178E-02
DAV:   7    -0.628012344859E+02    0.37595E-04   -0.64044E-07  6488   0.205E-02    0.430E-03
DAV:   8    -0.628012281071E+02    0.63789E-05   -0.45811E-07  6304   0.208E-02    0.983E-04
DAV:   9    -0.628012329628E+02   -0.48557E-05   -0.30263E-07  6480   0.231E-02    0.641E-04
DAV:  10    -0.628012318374E+02    0.11254E-05   -0.20380E-07  6104   0.154E-02
   1 F= -.62801232E+02 E0= -.62797711E+02  d E =-.704145E-02

C, as DFT relaxed it:
R-3m; a 2.455, b 2.455, c 9.983, α 90.0, β 90.0, γ 120.0
C 6c 0.333 0.667 0.833
C–C contacts of 1.42 Å.

The relaxation of C on the coarser k-mesh, printed by the script:
step  energy/eV  volume/Å³  force/(eV/Å)  pressure/GPa  cycles
   1  -19.74072     18.795        0.0111        -0.225       6
   2   -19.7448     18.413        0.0983        -0.179       8
   3  -19.75034     17.425        0.1488         0.029       8
   4  -19.75082     17.332        0.0632        -0.023       6
   5  -19.75098     17.366        0.0048         -0.03       7

VASP's OSZICAR for C, on the final 17×16×10 k-mesh:
       N       E                     dE             d eps       ncg     rms          rms(c)
DAV:   1    -0.197526314751E+02   -0.19753E+02   -0.26505E-01 47522   0.656E+00    0.392E-01
DAV:   2    -0.197511482761E+02    0.14832E-02   -0.40661E-03 69217   0.468E-01    0.231E-01
DAV:   3    -0.197507218018E+02    0.42647E-03   -0.12704E-03 58042   0.246E-01    0.281E-02
DAV:   4    -0.197507253063E+02   -0.35045E-05   -0.35752E-05 62690   0.428E-02    0.120E-02
DAV:   5    -0.197507258165E+02   -0.51013E-06   -0.63658E-07 57149   0.654E-03
   1 F= -.19750726E+02 E0= -.19750697E+02  d E =-.580287E-04

The lowest states of the two searches for Na3Li5In3Ga3Cu4C4, in the potential:
group  atoms  Å³/atom  meV/atom
P1        44    16.57       0.0
P1        44    16.64       2.0
P1        44    16.65       2.2
P1        44    16.50       2.7
P1        44    16.43       5.0
P1        44    16.56       5.2
P1        44    17.93      13.5
P1        44    17.97      14.3
P1        22    17.98      16.9
P1        44    18.02      20.4
P1        44    17.99      21.6
P1        44    17.81      21.7

The lowest of them:
P1; a 7.164, b 10.698, c 10.994, α 112.7, β 95.0, γ 105.9
Na 0.453 0.699 0.151
Na 0.283 0.387 0.798
Na 0.248 0.492 0.311
Na 0.700 0.514 0.475
Na 0.381 0.717 0.866
Na 0.861 0.607 0.223
Li 0.052 0.646 0.006
Li 0.424 0.325 0.006
Li 0.881 0.160 0.586
Li 0.526 0.745 0.650
Li 0.832 0.384 0.888
Li 0.133 0.494 0.595
Li 0.254 0.206 0.440
Li 0.827 0.253 0.069
Li 0.758 0.600 0.791
Li 0.609 0.277 0.587
In 0.502 0.217 0.196
In 0.070 0.121 0.148
In 0.648 0.072 0.748
In 0.877 0.261 0.363
In 0.139 0.765 0.577
In 0.662 0.805 0.447
Ga 0.770 0.945 0.903
Ga 0.162 0.908 0.269
Ga 0.406 0.974 0.498
Ga 0.836 0.969 0.310
Ga 0.262 0.082 0.740
Ga 0.095 0.893 0.869
Cu 0.529 0.043 0.325
Cu 0.873 0.826 0.054
Cu 0.046 0.167 0.897
Cu 0.458 0.025 0.928
Cu 0.283 0.932 0.084
Cu 0.902 0.927 0.689
Cu 0.660 0.994 0.116
Cu 0.054 0.953 0.490
C 0.466 0.546 0.655
C 0.898 0.408 0.705
C 0.100 0.367 0.015
C 0.720 0.621 0.996
C 0.035 0.518 0.792
C 0.431 0.412 0.595
C 0.609 0.500 0.981
C 0.091 0.491 0.082
Na has 2 to 6 C at 2.56–2.96 Å; Li has 1 to 5 C at 2.08–2.66 Å (uncounted ones from 2.72); In has 0 to 2 C at 3.44–4.05 Å (uncounted ones from 3.78); Cu has 0 or 1 C at 1.93–1.97 Å; C–C contacts of 1.26 Å; Cu–Cu contacts of 2.49 Å; Ga–Cu contacts of 2.35 Å; In–Cu contacts of 2.62–2.73 Å.

The lowest states of the two searches for Na5Li3In3Ga3Cu4C4, in the potential:
group  atoms  Å³/atom  meV/atom
P1        44    17.84       0.0
P1        44    17.75       0.0
P1        44    17.56       0.2
P1        44    17.77       0.4
P1        44    17.69       1.5
P1        44    18.11       2.3
P1        44    17.91       2.7
P1        44    18.09       4.0
P1        44    17.98       6.8
P1        44    17.52       7.1
P1        44    18.25       7.3
P1        44    18.00       7.3

The lowest of them:
P1; a 8.758, b 8.824, c 10.317, α 96.4, β 95.8, γ 94.4
Na 0.504 0.301 0.225
Na 0.415 0.669 0.450
Na 0.606 0.371 0.781
Na 0.272 0.561 0.720
Na 0.964 0.595 0.066
Na 0.167 0.211 0.039
Na 0.248 0.837 0.047
Na 0.794 0.246 0.040
Na 0.558 0.677 0.156
Na 0.750 0.453 0.489
Li 0.639 0.762 0.795
Li 0.599 0.987 0.025
Li 0.985 0.981 0.439
Li 0.413 0.987 0.801
Li 0.092 0.465 0.317
Li 0.359 0.447 0.971
In 0.954 0.963 0.177
In 0.756 0.814 0.554
In 0.397 0.285 0.516
In 0.074 0.716 0.531
In 0.682 0.995 0.330
In 0.919 0.629 0.758
Ga 0.078 0.283 0.542
Ga 0.055 0.988 0.714
Ga 0.968 0.312 0.779
Ga 0.755 0.058 0.768
Ga 0.925 0.907 0.916
Ga 0.384 0.999 0.350
Cu 0.902 0.222 0.332
Cu 0.157 0.799 0.309
Cu 0.819 0.155 0.563
Cu 0.248 0.223 0.738
Cu 0.170 0.146 0.331
Cu 0.853 0.735 0.314
Cu 0.550 0.028 0.576
Cu 0.257 0.987 0.556
C 0.239 0.624 0.213
C 0.824 0.396 0.258
C 0.395 0.222 0.893
C 0.459 0.650 0.913
C 0.778 0.522 0.232
C 0.278 0.503 0.153
C 0.496 0.197 0.982
C 0.463 0.793 0.917
Na has 1 to 5 C at 2.45–3.10 Å (uncounted ones from 2.98); Li has 0 to 3 C at 2.09–2.49 Å; Cu has 0 or 1 C at 1.92–2.01 Å; C–C contacts of 1.26 Å; Cu–Cu contacts of 2.49 Å; Ga–Cu contacts of 2.37 Å; In–Cu contacts of 2.63–2.74 Å.

The lowest states of the two searches for Na3Li7In3Ga3Cu4C4, in the potential:
group  atoms  Å³/atom  meV/atom
P1        48    16.89       0.0
P1        48    16.82       1.0
P1        48    16.88       2.0
P1        48    16.88       2.7
P1        48    16.90       3.2
P1        48    16.86       3.2
P1        48    16.49      23.1
P1        48    16.56      23.8
P1        48    15.86      24.5
P1        48    16.55      25.8
P1        48    16.67      26.0
P1        48    16.64      26.1

The lowest of them:
P1; a 6.453, b 10.863, c 13.101, α 112.8, β 93.8, γ 103.5
Na 0.777 0.720 0.330
Na 0.321 0.746 0.355
Na 0.805 0.364 0.418
Na 0.299 0.543 0.524
Na 0.779 0.653 0.717
Na 0.183 0.491 0.860
Li 0.806 0.882 0.988
Li 0.343 0.905 0.974
Li 0.577 0.265 0.575
Li 0.318 0.709 0.767
Li 0.050 0.760 0.559
Li 0.176 0.384 0.244
Li 0.085 0.276 0.600
Li 0.069 0.542 0.144
Li 0.778 0.164 0.715
Li 0.362 0.379 0.022
Li 0.707 0.624 0.040
Li 0.701 0.467 0.805
Li 0.466 0.797 0.126
Li 0.664 0.400 0.187
In 0.651 0.839 0.618
In 0.243 0.230 0.383
In 0.474 0.115 0.201
In 0.084 0.890 0.196
In 0.782 0.331 0.953
In 0.391 0.232 0.766
Ga 0.088 0.141 0.034
Ga 0.044 0.937 0.814
Ga 0.100 0.007 0.450
Ga 0.416 0.006 0.570
Ga 0.792 0.033 0.325
Ga 0.698 0.026 0.858
Cu 0.442 0.030 0.379
Cu 0.748 0.003 0.499
Cu 0.360 0.947 0.731
Cu 0.717 0.155 0.063
Cu 0.062 0.191 0.861
Cu 0.399 0.135 0.935
Cu 0.944 0.110 0.192
Cu 0.049 0.016 0.644
C 0.586 0.648 0.883
C 0.014 0.589 0.404
C 0.876 0.424 0.647
C 0.058 0.515 0.677
C 0.968 0.533 0.299
C 0.483 0.730 0.938
C 0.409 0.525 0.197
C 0.462 0.609 0.152
Na has 2 to 4 C at 2.53–3.05 Å; Li has 1 to 3 C at 2.10–3.22 Å (uncounted ones from 2.86); C–C contacts of 1.26 Å; Ga–Cu contacts of 2.37–2.41 Å; In–Cu contacts of 2.56–2.57 Å; Cu–Cu contacts of 2.43–2.46 Å.

The lowest states of the two searches for Li2InGa, in the potential:
group  atoms  Å³/atom  meV/atom
P1        20    17.10       0.0
P1        32    17.11       0.4
P1        32    17.11       0.5
R3m       16    17.65       0.9
Pm        32    17.14       1.4
Cm        16    17.11       1.8
Cm        16    17.10       2.3
R-3m       8    17.10       2.3
Cm        20    17.12       2.6
P1        32    17.18       2.7
Pm        32    17.17       2.8
Pmn21      8    17.17       2.8

The lowest of them:
P1; a 6.480, b 7.950, c 7.953, α 80.5, β 66.1, γ 66.0
Li 0.302 0.825 0.579
Li 0.461 0.687 0.874
Li 0.929 0.382 0.798
Li 0.043 0.299 0.108
Li 0.471 0.987 0.015
Li 0.687 0.903 0.281
Li 0.116 0.598 0.195
Li 0.232 0.518 0.511
Li 0.682 0.204 0.419
Li 0.830 0.095 0.722
In 0.581 0.614 0.199
In 0.741 0.508 0.510
In 0.202 0.188 0.412
In 0.962 0.707 0.887
In 0.565 0.285 0.089
Ga 0.032 0.997 0.992
Ga 0.118 0.906 0.304
Ga 0.362 0.092 0.710
Ga 0.791 0.816 0.595
Ga 0.393 0.387 0.799
Li has 10 to 13 neighbours at 2.70–3.40 Å (uncounted ones from 3.14); In has 11 or 13 neighbours at 2.81–3.36 Å (uncounted ones from 3.36); Ga has 9 to 11 neighbours at 2.65–3.20 Å (uncounted ones from 3.20).

The lowest states of the two searches for Li2InCu, in the potential:
group  atoms  Å³/atom  meV/atom
F-43m      4    15.44       0.0
F-43m      4    15.44       0.0
R3m       16    15.52       6.6
R-3m      16    15.52       7.5
R-3m      16    15.52       7.5
P3m1      12    15.55       7.6
Pmm2      24    15.62       9.0
R-3m       8    15.60      10.6
R3m       16    15.65      11.1
P3m1      12    15.61      11.5
R-3m       8    15.75      11.7
Cm        16    15.69      13.3

The lowest of them:
F-43m; a 6.275, b 6.275, c 6.275, α 90.0, β 90.0, γ 90.0
Li 4a 0.000 0.000 0.000
Li 4c 0.250 0.250 0.250
In 4d 0.250 0.250 0.750
Cu 4b 0.500 0.000 0.000
Li has 14 neighbours at 2.72–3.14 Å; In has 14 neighbours at 2.72–3.14 Å; Cu has 8 neighbours at 2.72 Å.

The lowest states of the two searches for LiInCu2, in the potential:
group    atoms  Å³/atom  meV/atom
Fm-3m        4    14.48       0.0
Fm-3m        4    14.48       0.0
Pm          24    14.52       4.9
Pmn21       24    14.57       5.5
P63/mmc      8    15.01       5.9
P63/mmc      8    15.01       5.9
Pm          32    14.50       6.0
Pm          24    14.48       6.4
C2          36    14.56       6.5
Cm          16    14.55       6.7
Pm          24    14.46       6.8
P1          48    14.51       7.3

The lowest of them:
Fm-3m; a 6.142, b 6.142, c 6.142, α 90.0, β 90.0, γ 90.0
Li 4a 0.000 0.000 0.000
In 4b 0.500 0.000 0.000
Cu 8c 0.250 0.250 0.750
Li has 14 neighbours at 2.66–3.07 Å; In has 14 neighbours at 2.66–3.07 Å; Cu has 14 neighbours at 2.66–3.07 Å.

The lowest states of the two searches for NaLiIn2, in the potential:
group  atoms  Å³/atom  meV/atom
Cm        20    21.68       0.0
Cm        20    21.69       0.2
R-3m       8    21.70       0.6
Pnnm      16    21.68       0.8
Cm        20    21.69       0.8
Cm        20    21.69       0.9
P1        24    21.69       0.9
P1        32    21.69       0.9
Cm        20    21.69       1.0
P1        32    21.70       1.0
P1        32    21.69       1.1
Cm        20    21.68       1.3

The lowest of them:
Cm; a 16.497, b 4.957, c 12.177, α 90.0, β 119.4, γ 90.0
Na 2a 0.098 0.500 0.898
Na 2a 0.997 0.000 0.497
Na 2a 0.305 0.500 0.955
Na 2a 0.205 0.000 0.554
Na 2a 0.699 0.500 0.297
Li 2a 0.594 0.000 0.144
Li 2a 0.994 0.000 0.747
Li 2a 0.899 0.500 0.342
Li 2a 0.907 0.500 0.106
Li 2a 0.309 0.500 0.708
In 2a 0.397 0.000 0.851
In 2a 0.006 0.000 0.999
In 2a 0.800 0.000 0.459
In 2a 0.907 0.500 0.603
In 2a 0.708 0.500 0.054
In 2a 0.799 0.000 0.208
In 2a 0.106 0.500 0.648
In 2a 0.197 0.000 0.800
In 2a 0.994 0.000 0.241
In 2a 0.094 0.500 0.390
Na has 8 to 13 neighbours at 3.03–3.48 Å (uncounted ones from 3.44); Li has 8 or 9 neighbours at 2.85–3.32 Å (uncounted ones from 3.37); In has 10 to 12 neighbours at 2.93–3.69 Å (uncounted ones from 3.32).

The lowest states of the two searches for NaLiInGa, in the potential:
group  atoms  Å³/atom  meV/atom
P-3m1      8    21.76       0.0
Cm        32    21.80       1.6
P1        32    21.32       1.8
P21/m     16    21.31       2.2
P1        32    21.35       3.6
Cm        24    21.83       3.9
P1        32    21.36       3.9
P1        64    20.79       4.5
P1        64    20.78       4.8
P1        32    21.39       5.2
P1        24    21.95       5.2
P3m1       8    21.92       6.4

The lowest of them:
P-3m1; a 4.627, b 4.627, c 9.388, α 90.0, β 90.0, γ 120.0
Na 2d 0.333 0.667 0.097
Li 2d 0.667 0.333 0.558
In 2c 0.000 0.000 0.327
Ga 2d 0.667 0.333 0.258
Na has 11 neighbours at 3.07–3.43 Å; Li has 14 neighbours at 2.81–3.44 Å; In has 10 neighbours at 2.75–3.43 Å (uncounted ones from 3.44); Ga has 8 neighbours at 2.75–3.34 Å (uncounted ones from 3.18).

The lowest states of the two searches for NaGaCu2, in the potential:
group  atoms  Å³/atom  meV/atom
Cm        40    18.62       0.0
Pmm2      40    18.64       1.3
Pm        40    18.65       4.9
C2/m      32    18.00       7.6
Cm        32    18.00       8.4
P1        64    17.49       8.6
P-1       48    19.14      10.2
P-1       64    18.51      10.3
P1        64    18.38      10.5
Cm        20    18.61      11.3
Cm        40    18.50      11.8
P1        20    18.51      12.0

The lowest of them:
Cm; a 56.507, b 3.708, c 7.123, α 90.0, β 93.6, γ 90.0
Na 2a 0.398 0.000 0.424
Na 2a 0.485 0.000 0.467
Na 2a 0.439 0.500 0.181
Na 2a 0.036 0.000 0.245
Na 2a 0.087 0.500 0.018
Na 2a 0.383 0.000 0.916
Na 2a 0.488 0.000 0.969
Na 2a 0.439 0.500 0.707
Na 2a 0.036 0.000 0.741
Na 2a 0.087 0.500 0.518
Ga 2a 0.265 0.500 0.357
Ga 2a 0.330 0.000 0.139
Ga 2a 0.364 0.500 0.208
Ga 2a 0.132 0.000 0.041
Ga 2a 0.198 0.500 0.324
Ga 2a 0.264 0.500 0.857
Ga 2a 0.330 0.000 0.640
Ga 2a 0.364 0.500 0.606
Ga 2a 0.132 0.000 0.541
Ga 2a 0.198 0.500 0.824
Cu 2a 0.199 0.000 0.074
Cu 2a 0.231 0.500 0.090
Cu 2a 0.263 0.000 0.105
Cu 2a 0.297 0.500 0.118
Cu 2a 0.296 0.000 0.373
Cu 2a 0.327 0.500 0.389
Cu 2a 0.165 0.000 0.307
Cu 2a 0.132 0.500 0.291
Cu 2a 0.165 0.500 0.058
Cu 2a 0.231 0.000 0.340
Cu 2a 0.199 0.000 0.574
Cu 2a 0.231 0.500 0.590
Cu 2a 0.263 0.000 0.608
Cu 2a 0.297 0.500 0.629
Cu 2a 0.297 0.000 0.874
Cu 2a 0.333 0.500 0.891
Cu 2a 0.165 0.000 0.807
Cu 2a 0.132 0.500 0.791
Cu 2a 0.165 0.500 0.557
Cu 2a 0.231 0.000 0.840
Na has 12 or 16 neighbours at 3.02–4.03 Å; Ga has 9 to 12 neighbours at 2.52–3.48 Å (uncounted ones from 3.48); Cu has 10 or 12 neighbours at 2.51–3.40 Å (uncounted ones from 3.48).

The lowest of them:
Cmmm; a 4.164, b 14.951, c 4.180, α 90.0, β 90.0, γ 90.0
Li 4i 0.000 0.695 0.000
Li 2d 0.000 0.000 0.500
Ga 2b 0.500 0.000 0.000
Ga 4j 0.000 0.809 0.500
Cu 4j 0.500 0.904 0.500
Cu 4i 0.500 0.597 0.000
Li has 9 or 10 neighbours at 2.53–2.92 Å (uncounted ones from 2.95); Ga has 13 or 14 neighbours at 2.52–2.95 Å; Cu has 13 neighbours at 2.52–2.95 Å.

The lowest states of the two searches for GaCu3C, in the potential:
group  atoms  Å³/atom  meV/atom
P1        20    11.31       0.0
P-1       20    11.29       0.8
P1        20    11.30       1.2
P1        20    11.31       1.2
Cm        20    11.36       1.6
P1        20    11.29       1.8
P1        30    11.30       3.0
P1        30    11.30       4.0
P1        30    11.31       5.0
P1        30    11.31       6.2
P1        30    11.31       6.2
P1        30    11.30       7.0

The lowest of them:
P1; a 5.104, b 7.183, c 7.460, α 118.4, β 99.8, γ 100.3
Ga 0.582 0.924 0.596
Ga 0.182 0.968 0.956
Ga 0.898 0.575 0.230
Ga 0.162 0.254 0.597
Cu 0.584 0.263 0.267
Cu 0.994 0.267 0.912
Cu 0.750 0.923 0.280
Cu 0.343 0.627 0.938
Cu 0.678 0.958 0.956
Cu 0.400 0.570 0.237
Cu 0.661 0.255 0.598
Cu 0.079 0.266 0.263
Cu 0.495 0.267 0.914
Cu 0.250 0.922 0.276
Cu 0.840 0.626 0.928
Cu 0.080 0.919 0.593
C 0.235 0.542 0.598
C 0.513 0.643 0.607
C 0.733 0.538 0.596
C 0.010 0.642 0.606
Ga has 1 C at 2.03–2.55 Å; Cu has 0 or 1 C at 2.01–2.49 Å; C–C contacts of 1.45 Å; Cu–Cu contacts of 2.44–2.47 Å; Ga–Cu contacts of 2.33–2.35 Å.

The lowest states of the two searches for LiGaC2, in the potential:
group  atoms  Å³/atom  meV/atom
Cm        24    12.21       0.0
P1        24    12.24       1.9
P1        24    12.33       5.7
P1        24    12.37       7.4
P1        48    13.31      21.1
Cm        48    13.15      21.6
Cm        48    13.25      22.0
P1        48    13.20      22.4
Pm        24    13.37      22.9
Pm        24    13.37      22.9
P1        48    13.24      23.5
P1        48    13.35      23.9

The lowest of them:
P1; a 4.295, b 4.295, c 18.501, α 90.0, β 96.5, γ 120.0
Li 0.403 0.126 0.545
Li 0.788 0.819 0.628
Li 0.919 0.885 0.842
Li 0.037 0.944 0.003
Li 0.155 0.003 0.164
Li 0.305 0.077 0.393
Ga 0.638 0.244 0.922
Ga 0.770 0.310 0.083
Ga 0.304 0.578 0.922
Ga 0.036 0.443 0.493
Ga 0.436 0.644 0.083
Ga 0.694 0.772 0.479
C 0.518 0.851 0.728
C 0.518 0.518 0.728
C 0.185 0.185 0.728
C 0.185 0.851 0.728
C 0.852 0.518 0.728
C 0.852 0.185 0.728
C 0.563 0.373 0.278
C 0.563 0.040 0.278
C 0.230 0.707 0.278
C 0.230 0.373 0.278
C 0.897 0.040 0.278
C 0.897 0.707 0.278
Li has 0 or 6 C at 2.34–2.55 Å; C–C contacts of 1.43 Å.
